# The sliding calculation for CoBr2: Zn5Fe5Co5Br24O3

Its self-consistent runs, the preliminary ones and those for corrections included. Energies and band edges depend on the cutoff and k-points, and different programs and functionals share no zero
| Program | Functional | Cutoff (eV) | Cell | Å³/atom | k-points | Energy (eV) | Pressure (GPa) | Largest force (eV/Å) |
| --- | --- | --- | --- | --- | --- | --- | --- | --- |
| VASP | r2scan+rvv10 (spin) | 600 | Co1Br2 | 24.365 | 27 | −41.95719 | −0.040 | 0.0007 |
| VASP | r2scan+rvv10 (spin) | 600 | Co1Br2 | 24.885 | 92 | −41.88904 | 0.316 | 0.1655 |
| VASP | r2scan+rvv10 (spin) | 600 | Co1Br2 | 24.965 | 27 | −41.95371 | −0.167 | 0.0407 |
| VASP | r2scan+rvv10 (spin) | 600 | Co1Br2 | 26.062 | 92 | −41.91091 | −0.106 | 0.0336 |
| VASP | r2scan+rvv10 (spin) | 600 | Co1Br2 | 24.485 | 92 | −41.94851 | −0.014 | 0.0244 |
| VASP | r2scan+rvv10 (spin) | 600 | Co1Br2 | 24.681 | 92 | −41.94873 | −0.074 | 0.0164 |
| VASP | r2scan+rvv10 (spin) | 600 | Co1Br2 | 25.045 | 92 | −41.86877 | 0.468 | 0.1958 |
| VASP | r2scan+rvv10 (spin) | 600 | Co1Br2 | 26.470 | 92 | −41.90129 | −0.082 | 0.0178 |
| VASP | r2scan+rvv10 (spin) | 600 | Co1Br2 | 24.685 | 92 | −41.91783 | 0.151 | 0.1133 |
| VASP | r2scan+rvv10 (spin) | 600 | Co1Br2 | 25.462 | 92 | −41.92696 | −0.087 | 0.0442 |
| VASP | r2scan+rvv10 (spin) | 600 | Co1Br2 | 24.601 | 55 | −41.95597 | −0.093 | 0.0133 |
| VASP | r2scan+rvv10 (spin) | 600 | Co1Br2 | 24.721 | 92 | −41.94438 | −0.052 | 0.0085 |
| VASP | r2scan+rvv10 (spin) | 600 | Co1Br2 | 26.611 | 55 | −41.89818 | −0.061 | 0.0069 |
